# An interface by DFT for F1-1: TbNd2Zr3

Its self-consistent runs, the preliminary ones and those for corrections included. Energies and band edges depend on the cutoff and k-points, and different programs and functionals share no zero. A gap that is reported also takes in k-points off these meshes
| Program | Functional | Cutoff (eV) | Cell | Å³/atom | k-points | Energy (eV) | Band edges on its mesh (eV) | Pressure (GPa) | Largest force (eV/Å) |
| --- | --- | --- | --- | --- | --- | --- | --- | --- | --- |
| Our DFT code | pbesol (4f in the core) | 500 | Nd8Tb4Zr12 | 28.760 | 8 | −133839.86222 |  | −2.297 | 0.1516 |
| Our DFT code | pbesol (4f in the core) | 500 | Nd8Tb4Zr12 | 27.586 | 21 | −133840.11949 |  | 0.001 | 0.0046 |
| Our DFT code | pbesol (4f in the core) | 500 | Nd8Tb4Zr12 | 27.586 | 42 | −133840.12082 |  | −0.002 | 0.0147 |
| Our DFT code | pbesol | 500 | Sr1Ti1O3 | 11.909 | 14 | −7657.25508 | 9.8543 11.6847 | −1.934 | 0.0000 |
| Our DFT code | pbesol | 500 | Sr1Ti1O3 | 11.783 | 14 | −7657.25893 | 10.0050 11.8544 | 0.004 | 0.0000 |
| Our DFT code | pbesol | 500 | Sr1Ti1O3 | 11.783 | 40 | −7657.26059 | 10.0038 11.8563 | −0.005 | 0.0000 |
| Our DFT code | pbesol | 500 | O9Sr3Ti3 | 25.364 | 6 | −22969.58081 | 2.7308 3.5630 | −1.220 | 0.5675 |
| Our DFT code | pbesol | 500 | O9Sr3Ti3 | 25.364 | 15 | −22969.58583 | 2.9019 3.5672 | −1.221 | 0.5656 |
| Our DFT code | pbesol | 500 | Sr1Ti1O3 | 11.783 | 75 | −7657.26058 | 10.0010 11.8563 | −0.005 | 0.0000 |
| Our DFT code | pbesol | 500 | O9Sr3Ti3 | 25.364 | 10 | −22969.61808 | 2.8801 3.5974 | −0.956 | 0.0046 |
| Our DFT code | pbesol (4f in the core) | 500 | Tb4Zr12Nd8 | 42.722 | 16 | −133837.28242 |  | −0.206 | 0.0534 |
| Our DFT code | pbesol (4f in the core) | 500 | Tb4Zr12Nd8 | 42.722 | 36 | −133837.27241 |  | −0.204 | 0.0543 |
| Our DFT code | pbesol (4f in the core) | 500 | Nd8Tb4Zr12 | 27.586 | 72 | −133840.11263 |  | 0.014 | 0.0215 |
| Our DFT code | pbesol (4f in the core) | 500 | Tb4Zr12Nd8 | 46.561 | 16 | −133836.29410 |  | −1.692 | 0.0123 |
| Our DFT code | pbesol (4f in the core) | 500 | O18Sr6Ti6Tb4Zr12Nd8 | 26.713 | 16 | −179780.82253 |  | −1.154 | 0.7615 |
| Our DFT code | pbesol (4f in the core) | 500 | O18Sr6Ti6Tb4Zr12Nd8 | 26.713 | 25 | −179780.83414 |  | −1.150 | 0.7805 |
| Our DFT code | pbesol | 500 | O18Sr6Ti6 | 48.083 | 15 | −45939.23773 |  | −0.504 | 0.0056 |
| Our DFT code | pbesol (4f in the core) | 500 | Tb4Zr12Nd8 | 60.103 | 25 | −133836.29127 |  | −1.309 | 0.0151 |
| Our DFT code | pbesol (4f in the core) | 500 | O18Sr6Ti6Tb4Zr12Nd8 | 26.556 | 16 | −179781.04135 |  | −1.292 | 0.7359 |
| Our DFT code | pbesol (4f in the core) | 500 | O18Sr6Ti6Tb4Zr12Nd8 | 26.556 | 25 | −179781.04457 |  | −1.289 | 0.7564 |
| Our DFT code | pbesol | 500 | O18Sr6Ti6 | 47.800 | 15 | −45939.23773 |  | −0.507 | 0.0057 |
| Our DFT code | pbesol (4f in the core) | 500 | Tb4Zr12Nd8 | 59.750 | 25 | −133836.29124 |  | −1.316 | 0.0152 |
